# The study of self-trapping for S12: Sr4Cu8Si5Se3O24

Its other runs
| Program | Run | Functional | Cutoff or basis | Atoms | k-mesh | Energy (eV) | Levels round the gap (eV) |
| --- | --- | --- | --- | --- | --- | --- | --- |
| VASP | supercell | pbesol | 300 eV | 88 | one point | −569.93211 | 4.255 4.292 6.082 6.203 |
| VASP | supercell | r2scan+rvv10 | 420 eV | 88 | one point | −907.63583 | 4.021 4.053 6.137 6.237 |
| VASP | supercell distorted for a carrier | pbesol | 300 eV | 88 | one point | −569.69426 | 4.303 4.756 6.110 6.215 |
| VASP | supercell distorted for a carrier | pbesol | 300 eV | 88 | one point | −569.69122 | 4.302 4.757 6.107 6.209 |
| VASP | supercell distorted for a carrier | pbesol | 300 eV | 88 | one point | −569.69996 | 4.310 4.750 6.111 6.208 |
| VASP | supercell distorted for a carrier | pbesol | 300 eV | 88 | one point | −569.70498 | 4.319 4.742 6.109 6.214 |
| VASP | supercell distorted for a carrier | pbesol | 300 eV | 88 | one point | −569.70728 | 4.310 4.741 6.107 6.210 |
| VASP | supercell distorted for a carrier | pbesol | 300 eV | 88 | one point | −569.55726 | 4.356 4.925 6.071 6.148 |
| VASP | supercell distorted for a carrier | pbesol | 300 eV | 88 | one point | −569.69999 | 4.307 4.750 6.110 6.220 |
| VASP | supercell distorted for a carrier | pbesol | 300 eV | 88 | one point | −569.70797 | 4.310 4.738 6.103 6.195 |
| VASP | supercell distorted for a carrier | r2scan+rvv10 | 420 eV | 88 | one point | −907.23299 | 4.121 4.722 6.084 6.183 |
| VASP | supercell distorted for a carrier | r2scan+rvv10 | 420 eV | 88 | one point | −907.34063 | 4.084 4.623 6.131 6.222 |
| VASP | supercell | pbesol | 300 eV | 88 | one point | −569.92987 | 4.249 4.287 6.082 6.194 |
| VASP | supercell | pbesol | 300 eV | 88 | one point | −569.93105 | 4.250 4.288 6.079 6.199 |
